# Phonons of ZnO in DFT: Cs2KZn6H12Au3N6O30

Calculated with VASP (r²SCAN+rVV10) and phonopy.

## The displacements

| Run | Atom | Displacement (Å) | Energy above the undisplaced cell (meV) | Restoring force over displacement (eV/Å²) | Electronic steps |
| --- | --- | --- | --- | --- | --- |
| 1 | O 1 | 0.0032 −0.0168 0.0104 | 3.54 | 13.389 | 15 |
| 2 | O 1 | 0.0032 −0.0168 −0.0104 | 3.40 | 12.950 | 15 |
| 3 | Zn 33 | 0.0032 −0.0168 0.0104 | 3.07 | 10.855 | 12 |
| 4 | Zn 33 | 0.0032 −0.0168 −0.0104 | 3.17 | 11.363 | 12 |
| 5 | O 1 | −0.0032 0.0168 −0.0104 | 3.35 | 12.591 | 15 |
| 6 | O 1 | −0.0032 0.0168 0.0104 | 3.48 | 12.991 | 12 |
| 7 | Zn 33 | −0.0032 0.0168 −0.0104 | 3.10 | 11.560 | 13 |
| 8 | Zn 33 | −0.0032 0.0168 0.0104 | 2.99 | 11.109 | 11 |

## The run that the report quotes

```
DAV:   9    -0.562523806725E+03    0.35522E-03   -0.40616E-04  6640   0.577E-01    0.110E-02
DAV:  10    -0.562523805062E+03    0.16626E-05   -0.25163E-04  8320   0.248E-01    0.703E-03
DAV:  11    -0.562523805901E+03   -0.83823E-06   -0.26620E-05  5848   0.637E-02    0.528E-03
DAV:  12    -0.562523820963E+03   -0.15062E-04   -0.60136E-06  4144   0.866E-02    0.328E-03
DAV:  13    -0.562523806679E+03    0.14283E-04   -0.75367E-06  4184   0.639E-02    0.190E-03
DAV:  14    -0.562523809001E+03   -0.23213E-05   -0.14075E-06  3480   0.255E-02    0.144E-03
DAV:  15    -0.562523808832E+03    0.16914E-06   -0.10718E-06  3480   0.993E-03
   1 F= -.56252381E+03 E0= -.56252381E+03  d E =-.682905E-27
```

```
  FREE ENERGIE OF THE ION-ELECTRON SYSTEM (eV)
  ---------------------------------------------------
  free  energy   TOTEN  =      -562.52380883 eV

  energy  without entropy=     -562.52380883  energy(sigma->0) =     -562.52380883
 POSITION                                       TOTAL-FORCE (eV/Angst)
 -----------------------------------------------------------------------------------
      3.23442     -7.47888     -0.61275        -0.041539      0.230009     -0.133786
      6.46237     -7.46210     -0.62314         0.002624      0.002900     -0.004686
      8.07796      0.93276      4.57623         0.000173     -0.002514     -0.000187
      4.84678    -10.26039      4.57623         0.000270     -0.002635     -0.000317
      8.07796    -10.26039      4.57623        -0.001789     -0.003773     -0.002422
      1.61559     -4.66381     -0.62314         0.009125     -0.018971     -0.003257
      4.84678     -4.66381     -0.62314        -0.007729     -0.013583     -0.003678
      9.69356    -13.05868      4.57623        -0.000432      0.001405     -0.001309
      3.23119     -7.46210      4.57623        -0.000769      0.001451      0.001273
      6.46237     -7.46210      4.57623        -0.002142      0.001133     -0.001176
      3.23119    -13.05868     -0.62314        -0.000253     -0.003577     -0.001644
      4.84678     -4.66381      4.57623         0.002060     -0.002195     -0.000927
      9.69356     -7.46210      4.57623        -0.014026     -0.015920     -0.005625
      4.84678    -10.26039     -0.62314         0.014947     -0.019991     -0.005873
      8.07796     -4.66381      4.57623         0.005721      0.003855     -0.004466
      6.46237     -1.86553      4.57623         0.003365     -0.000648     -0.002914
      1.61559     -6.52934     -3.22282         0.012376     -0.005349      0.013713
      6.46237    -14.92420      1.97655        -0.012088     -0.003343      0.010311
      8.07796     -6.52934      7.17592        -0.003287      0.000821     -0.001901
      3.23119     -9.32763      1.97655        -0.000834     -0.012238      0.023393
      6.46237     -9.32763      1.97655         0.002084     -0.000450     -0.001128
      9.69356     -9.32763      7.17592         0.000442     -0.004413     -0.000100
      4.84678    -12.12591      1.97655         0.000578     -0.005636      0.000779
      8.07796    -12.12591      1.97655        -0.001136     -0.002427     -0.001782
      1.61559     -6.52934      1.97655        -0.001814      0.003053     -0.004155
      4.84678     -6.52934      1.97655         0.002220      0.004770      0.001215
      9.69356     -9.32763      1.97655         0.001132     -0.001383     -0.004976
      3.23119     -3.73105      1.97655        -0.000632     -0.001528     -0.005534
      8.07796     -6.52934      1.97655         0.000243      0.002235     -0.002686
      3.23119     -9.32763     -3.22282        -0.000808      0.004516     -0.003613
      6.46237     -3.73105      1.97655         0.001361     -0.000341     -0.003421
      4.84678     -0.93276      1.97655         0.000436      0.000360     -0.003454
      3.23119     -7.46210     -2.59886        -0.003551     -0.005779      0.059410
      4.84678      0.93276      2.60051        -0.001167      0.000834      0.004900
      9.69356     -7.46210      7.79988         0.000944      0.007656     -0.000741
      4.84678    -10.26039      2.60051        -0.011394      0.008935     -0.001205
      8.07796    -10.26039      2.60051        -0.006201      0.005551      0.002682
      1.61559     -4.66381     -2.59886        -0.007286      0.011284     -0.002440
      6.46237    -13.05868      2.60051        -0.004306      0.009040     -0.001297
      8.07796     -4.66381      7.79988        -0.004135      0.002800      0.001934
      3.23119     -7.46210      2.60051        -0.003962     -0.003371     -0.003835
      6.46237     -7.46210      2.60051        -0.007026      0.003060      0.001735
      1.61559     -4.66381      2.60051        -0.005660      0.003948      0.004176
      4.84678     -4.66381      2.60051        -0.006125      0.001681      0.003503
      9.69356     -7.46210      2.60051        -0.004990      0.003386      0.008891
      3.23119     -1.86553      2.60051        -0.005879      0.004178      0.010239
      8.07796     -4.66381      2.60051        -0.010257     -0.000271      0.002950
      6.46237     -1.86553      2.60051        -0.006258      0.005028      0.002717
      3.23119    -14.92420      0.00083         0.006825     -0.002808     -0.003912
      4.84678     -6.52934      5.20020         0.005861     -0.003540     -0.003217
      8.07796     -6.52934      5.20020         0.011654     -0.007750      0.001739
      3.23119     -9.32763      0.00083         0.007027     -0.120942      0.043296
      6.46237     -9.32763      0.00083        -0.001335     -0.005167      0.001235
      9.69356     -9.32763      5.20020         0.006191      0.002912      0.000467
      4.84678    -12.12591      0.00083         0.005600      0.003966     -0.000658
      6.46237     -3.73105      5.20020         0.003660     -0.002383      0.002172
      1.61559     -6.52934      0.00083         0.040109     -0.030195     -0.004598
      4.84678     -6.52934      0.00083        -0.001963     -0.016995      0.003973
      8.07796     -0.93276      5.20020         0.000549     -0.000486      0.004647
      3.23119     -3.73105      0.00083         0.006761      0.003103      0.006458
      8.07796     -6.52934      0.00083         0.005164     -0.005349      0.002282
      1.61559     -0.93276      0.00083         0.005885     -0.003780      0.000707
      6.46237     -3.73105      0.00083         0.009105     -0.000951      0.003613
      6.46237     -9.32763      5.20020         0.006282     -0.003186      0.002511
 -----------------------------------------------------------------------------------
    total drift:                               -0.002118     -0.005981     -0.034157
```

## Frequencies at the wave vectors that the supercell holds, in THz

(0.500, 0.500, 0.000): 2.46 3.67 3.87 4.98 7.05 7.76 13.21 13.25 14.51 14.89 16.21 16.51

(0.375, −0.125, 0.000): 2.77 2.85 4.05 5.13 5.88 7.29 12.59 13.26 14.36 15.31 15.63 16.82

(0.375, 0.375, 0.500): 2.85 2.85 4.75 4.75 7.75 7.75 13.36 13.36 15.12 15.12 16.23 16.23

(0.250, −0.250, 0.500): 2.86 2.86 3.48 3.48 6.49 6.49 13.29 13.29 13.60 13.60 16.64 16.64

(−0.125, −0.125, 0.500): 2.97 2.97 3.35 3.35 6.13 6.13 13.20 13.20 13.52 13.52 16.64 16.64

(0.000, 0.500, 0.500): 3.20 3.20 3.38 3.38 8.01 8.01 13.71 13.71 13.90 13.90 16.56 16.56

(0.250, 0.250, 0.000): 3.53 3.70 4.87 4.90 6.61 7.29 13.23 14.05 14.87 15.09 15.72 16.46

Further known sources of error: the phonons' missing dipole–dipole term.
